# The study of a defect in HSE06 for S1: Ba5Mg4Br18

Its self-consistent runs, the preliminary ones and those for corrections included. Energies and band edges depend on the cutoff and k-points, and different programs and functionals share no zero. A gap that is reported also takes in k-points off these meshes
| Program | Functional | Cutoff (eV) | Cell | Å³/atom | k-points | Energy (eV) | Band edges on its mesh (eV) | Pressure (GPa) | Largest force (eV/Å) |
| --- | --- | --- | --- | --- | --- | --- | --- | --- | --- |
| Our DFT code | r2scan+rvv10 | 500 | Ba5Mg4Br18 | 31.779 | 10 | −87819.69429 | 3.1291 7.9205 | 0.011 | 0.0300 |
| Our DFT code | r2scan+rvv10 | 500 | Ba5Mg4Br18 | 31.716 | 10 | −87819.69569 | 3.1560 7.9391 | 0.001 | 0.0049 |
| Our DFT code | r2scan+rvv10 | 500 | Ba5Mg4Br18 | 31.716 | 26 | −87819.69582 | 3.1560 7.9391 | 0.000 | 0.0049 |
| Our DFT code | r2scan (the frozen core as stored) | 500 | Ba5Mg4Br18 | 31.716 | 10 | −87857.26088 | 3.1639 8.0234 | 0.710 | 0.0259 |
| Our DFT code | r2scan (the frozen core as stored) | 500 | Ba5Mg4Br18 | 31.716 | 26 | −87857.26099 | 3.1638 8.0234 | 0.710 | 0.0258 |
| Our DFT code | r2scan (the frozen core as stored) | 500 | Ba5Mg4Br18 | 31.716 | 26 | −87857.26099 | 3.1638 8.0234 |  |  |
| Our DFT code | hse06 (the frozen core as stored) | 500 | Ba5Mg4Br18 | 31.716 | 3 | −87653.10524 | 2.6981 7.9893 |  |  |
| Our DFT code | r2scan (the frozen core as stored) | 500 | Ba5Mg4Br18 | 31.716 | 18 | −87857.26096 | 3.1639 8.0234 | 0.710 | 0.0258 |
| VASP | r2scan | 330 | Ba5Mg4Br18 | 31.716 | 18 | −444.89993 |  | 0.853 | 0.0886 |
| VASP | r2scan+rvv10 | 330 | Ba5Mg4Br18 | 31.716 | 18 | −439.64438 |  | 0.242 | 0.0861 |
| Our DFT code | r2scan | 500 | Ba5Mg4Br18 | 31.716 | 10 | −87857.25908 | 3.1686 8.0312 | 0.725 | 0.0233 |
| Our DFT code | r2scan | 500 | Ba5Mg4Br18 | 31.716 | 26 | −87857.25919 | 3.1686 8.0312 | 0.725 | 0.0232 |
| Our DFT code | r2scan | 500 | Ba5Mg4Br18 | 31.716 | 10 | −87857.25908 | 3.1686 8.0312 |  |  |

Its other runs
| Program | Run | Functional | Cutoff or basis | Atoms | k-mesh | Charge | Energy (eV) | Levels round the gap (eV) |
| --- | --- | --- | --- | --- | --- | --- | --- | --- |
| VASP | supercell | pbesol | 300 eV | 54 | one point |  | −202.98827 | 0.011 0.191 4.572 4.644 |
| VASP | supercell | pbesol | 300 eV | 53 | one point | +1 | −200.84991 | −0.032 0.178 4.091 4.460 |
| VASP | supercell | pbesol | 300 eV | 53 | one point | +1 | −201.17661 | −0.061 0.142 4.294 4.573 |
| VASP | supercell | pbesol | 300 eV | 53 | one point | +1 | −200.78418 | −0.063 0.136 4.042 4.464 |
| VASP | supercell | pbesol | 300 eV | 53 | one point | -1 | −194.19039 | 0.011 2.543 4.399 4.454 |
| VASP | supercell | pbesol | 300 eV | 53 | one point | +1 | −201.17722 | −0.061 0.147 4.302 4.575 |
| VASP | supercell | pbesol | 300 eV | 53 | one point |  | −197.52425 | 0.075 3.142 4.472 4.495; −0.105 0.077 4.062 4.487 |
| VASP | supercell | pbesol | 300 eV | 53 | one point |  | −197.52190 | 0.073 3.114 4.478 4.497; −0.105 0.075 4.039 4.490 |
| VASP | supercell | pbesol | 300 eV | 53 | one point |  | −197.52459 | 0.073 3.142 4.470 4.493; −0.101 0.075 4.062 4.485 |
| VASP | supercell | r2scan+rvv10 | 330 eV | 54 | one point |  | −879.30401 | −0.225 −0.027 4.964 5.140 |
| VASP | supercell | r2scan+rvv10 | 330 eV | 53 | one point | +1 | −865.89730 | −0.265 −0.069 4.361 4.957 |
| VASP | supercell | r2scan+rvv10 | 330 eV | 53 | one point | -1 | −858.67894 | −0.203 2.598 4.755 4.817 |
| VASP | supercell | r2scan+rvv10 | 330 eV | 53 | one point |  | −862.24427 | −0.138 3.003 4.862 4.948; −0.320 −0.136 4.287 4.873 |
| VASP | supercell | pbesol | 300 eV | 54 | one point |  | −202.98662 | 0.012 0.187 4.573 4.645 |
| VASP | supercell | hse06 | 330 eV | 53 | one point | +1 | −220.94102 | −0.737 −0.534 4.688 5.139 |
| VASP | supercell | hse06 | 330 eV | 54 | one point |  | −223.24633 | −0.687 −0.490 5.132 5.223 |
| VASP | supercell | hse06 | 330 eV | 53 | one point |  | −217.17048 | −0.612 2.868 5.029 5.047; −0.787 −0.609 4.409 5.040 |
| VASP | supercell | hse06 | 330 eV | 53 | one point | -1 | −213.71897 | −0.675 2.349 4.921 4.984 |
